# A search for the first reaction for S1: Nb5Ag3Cl28

Its self-consistent runs, the preliminary ones and those for corrections included. Energies and band edges depend on the cutoff and k-points, and different programs and functionals share no zero
| Program | Functional | Cutoff (eV) | Cell | Å³/atom | k-points | Energy (eV) | Pressure (GPa) | Largest force (eV/Å) |
| --- | --- | --- | --- | --- | --- | --- | --- | --- |
| VASP | r2scan+rvv10 (spin) | 500 | Ag1Cl1 | 21.444 | 10 | −25.80402 |  | 0.0000 |
| VASP | r2scan+rvv10 | 600 | Ag1Cl1 | 20.829 | 8 | −25.82017 | 0.029 | 0.0000 |
| VASP | r2scan+rvv10 | 600 | Ag1Cl1 | 20.829 | 29 | −25.83056 | 0.046 | 0.0000 |
| VASP | r2scan+rvv10 (spin) | 500 | Nb6Cl30 | 30.411 | 3 | −383.22702 |  | 0.1323 |
| VASP | r2scan+rvv10 | 600 | Nb6Cl30 | 25.971 | 3 | −384.01108 | −0.011 | 0.0137 |
| VASP | r2scan+rvv10 | 600 | Nb6Cl30 | 25.932 | 3 | −384.01145 | 0.004 | 0.0036 |
| VASP | r2scan+rvv10 | 600 | Nb6Cl30 | 25.932 | 11 | −384.01186 | 0.095 | 0.0039 |
| VASP | r2scan+rvv10 (spin) | 500 | Nb2Cl8 | 27.791 | 9 | −113.60970 |  | 0.0897 |
| VASP | r2scan+rvv10 | 600 | Nb2Cl8 | 24.315 | 7 | −113.80473 | 0.004 | 0.0041 |
| VASP | r2scan+rvv10 | 600 | Nb2Cl8 | 24.309 | 7 | −113.80033 | −0.003 | 0.0045 |
| VASP | r2scan+rvv10 (spin) | 500 | Nb2Cl8 | 24.309 | 9 | −113.76620 |  | 0.0056 |
| VASP | r2scan+rvv10 | 500 | Nb2Cl8 | 24.309 | 9 | −113.76621 |  | 0.0062 |
| VASP | r2scan+rvv10 | 600 | Nb2Cl8 | 24.309 | 30 | −113.80494 | 0.081 | 0.0093 |
